# Powder patterns and thermal motion: Cs15Na3Nb2V2AsPO24, polymorph S599

DFT here is VASP in r²SCAN+rVV10.

The nominal charges in Cs15Na3Nb2V2AsPO24 are Cs +1, Na +1, Nb +5, V +5, As +5, P +5 and O -2.

Conventional cell of polymorph S599 at 300 K, from DFT's static cell and the learned potential's expansion by zero-point and thermal motion together
| Space group | a (Å) | b | c | α (°) | β | γ |
| --- | --- | --- | --- | --- | --- | --- |
| P1 | 8.639 | 10.569 | 12.819 | 102.5 | 90.2 | 114.2 |

Its highest X-ray peaks from 2θ = 3.1° to 70°, simulated for a wavelength of 1.5406 Å and lines 0.12° wide, each given by the reflection that adds the most at its top, and how far the learned potential's own cell would shift that
| h k l | d (Å) | 2θ (°) | Peak's height (highest = 100) | Shift in 2θ (°) |
| --- | --- | --- | --- | --- |
| 0 1 −4 | 3.190 | 27.95 | 100 | −0.01 |
| 2 0 2 | 3.170 | 28.13 | 57 | 0.00 |
| 0 3 0 | 3.120 | 28.59 | 49 | 0.05 |
| 2 −3 2 | 3.032 | 29.43 | 79 | −0.07 |
| 0 3 −3 | 2.841 | 31.46 | 18 | −0.04 |
| 0 2 4 | 2.346 | 38.34 | 24 | 0.13 |

Mean square displacements in S599 at 300 K, in the learned potential (Å²)
| O | Na | P | V | As | Nb | Cs |
| --- | --- | --- | --- | --- | --- | --- |
| 0.0283 | 0.0221 | 0.0133 | 0.0124 | 0.0129 | 0.0113 | 0.0236 |

Limits and warnings
Texture, absorption, anomalous scattering and diffuse scattering are left out.
In S599 61% of the rms force at 600 K isn't harmonic, so its values at that temperature and above are rough.
For Na in S599 47% of the rms force isn't harmonic at 300 K, so that element's motion is rough from there.
No separate long-range electric term is added to the phonons, so the splitting of longitudinal from transverse optical modes is missing at Γ and rough near it.
